# A search for the first reaction for F2-1: KY6AgAuBr21

Its self-consistent runs, the preliminary ones and those for corrections included. Energies and band edges depend on the cutoff and k-points, and different programs and functionals share no zero
| Program | Functional | Cutoff (eV) | Cell | Å³/atom | k-points | Energy (eV) | Pressure (GPa) | Largest force (eV/Å) |
| --- | --- | --- | --- | --- | --- | --- | --- | --- |
| VASP | r2scan+rvv10 (spin) | 500 | Ag1Br1 | 24.320 | 10 | −32.67743 |  | 0.0000 |
| VASP | r2scan+rvv10 | 600 | Ag1Br1 | 23.739 | 8 | −32.68647 | 0.018 | 0.0000 |
| VASP | r2scan+rvv10 | 600 | Ag1Br1 | 23.739 | 22 | −32.70513 | −0.200 | 0.0000 |
| VASP | r2scan+rvv10 (spin) | 500 | Y2Br6 | 37.447 | 10 | −135.58333 |  | 0.0166 |
| VASP | r2scan+rvv10 | 600 | Y2Br6 | 34.638 | 8 | −135.63744 | −0.008 | 0.0019 |
| VASP | r2scan+rvv10 | 600 | Y2Br6 | 34.638 | 27 | −135.64186 | −0.003 | 0.0033 |
| VASP | r2scan+rvv10 (spin) | 500 | Ag2Au2Br8 | 29.422 | 9 | −244.30902 |  | 0.1347 |
| VASP | r2scan+rvv10 | 600 | Ag2Au2Br8 | 27.607 | 9 | −244.44621 | −0.007 | 0.0087 |
| VASP | r2scan+rvv10 | 600 | Ag2Au2Br8 | 27.607 | 40 | −244.44725 | 0.019 | 0.0120 |
| VASP | r2scan+rvv10 | 600 | Ag2Au2Br8 | 27.607 | 31 | −244.44721 | 0.020 | 0.0120 |
| VASP | r2scan+rvv10 (spin) | 500 | Ag3Br4 | 25.989 | 13 | −111.27051 |  | 0.0939 |
| VASP | r2scan+rvv10 (spin) | 600 | Ag3Br4 | 25.056 | 19 | −111.34397 | −0.074 | 0.0084 |
| VASP | r2scan+rvv10 (spin) | 600 | Ag3Br4 | 25.071 | 19 | −111.34469 | 0.005 | 0.0136 |
| VASP | r2scan+rvv10 (spin) | 500 | Ag3Br4 | 25.056 | 28 | −111.28825 |  | 0.0154 |
| VASP | r2scan+rvv10 | 500 | Ag3Br4 | 25.056 | 28 | −111.28825 |  | 0.0149 |
| VASP | r2scan+rvv10 (spin) | 500 | Ag3Br4 | 25.056 | 28 | −111.28825 |  | 0.0144 |
| VASP | r2scan+rvv10 (spin) | 500 | Ag3Br4 | 25.056 | 28 | −111.28825 |  | 0.0149 |
| VASP | r2scan+rvv10 | 600 | Ag3Br4 | 25.056 | 80 | −111.35176 | −0.073 | 0.0223 |
| VASP | r2scan+rvv10 (spin) | 500 | K4Au4Br16 | 33.150 | 5 | −459.35281 |  | 0.0366 |
| VASP | r2scan+rvv10 | 600 | K4Au4Br16 | 31.246 | 4 | −459.49268 | 0.007 | 0.0033 |
| VASP | r2scan+rvv10 | 600 | K4Au4Br16 | 31.302 | 5 | −459.49542 | 0.011 | 0.0013 |
| VASP | r2scan+rvv10 | 600 | K4Au4Br16 | 31.302 | 16 | −459.49356 | 0.004 | 0.0027 |
| VASP | r2scan+rvv10 | 600 | K4Au4Br16 | 31.302 | 13 | −459.49495 | 0.003 | 0.0018 |
| VASP | r2scan+rvv10 (spin) | 500 | Y2Br2O2 | 20.818 | 12 | −97.39063 |  | 0.0595 |
| VASP | r2scan+rvv10 | 600 | Y2Br2O2 | 20.189 | 9 | −97.40685 | 0.029 | 0.0052 |
| VASP | r2scan+rvv10 | 600 | Y2Br2O2 | 20.189 | 30 | −97.40771 | 0.025 | 0.0057 |
